# Phonons of BaBr2 in DFT: Ba5Mg4Br18

Calculated with VASP (r²SCAN+rVV10) and phonopy.

## The displacements

| Run | Atom | Displacement (Å) | Energy above the undisplaced cell (meV) | Restoring force over displacement (eV/Å²) | Electronic steps |
| --- | --- | --- | --- | --- | --- |
| 1 | Br 1 | 0.0128 0.0154 0.0000 | 0.41 | 2.008 | 9 |
| 2 | Br 1 | −0.0128 0.0000 0.0154 | 0.42 | 2.315 | 9 |
| 3 | Br 17 | 0.0128 0.0154 0.0000 | 0.80 | 3.288 | 8 |
| 4 | Br 17 | −0.0128 0.0000 0.0154 | 0.19 | 3.644 | 8 |
| 5 | Ba 33 | 0.0128 0.0154 0.0000 | 0.67 | 3.610 | 10 |
| 6 | Ba 33 | −0.0128 0.0000 0.0154 | 0.75 | 2.892 | 8 |
| 7 | Br 1 | −0.0128 −0.0154 0.0000 | 0.41 | 2.052 | 10 |
| 8 | Br 1 | 0.0128 0.0000 −0.0154 | 0.53 | 2.387 | 10 |
| 9 | Br 17 | −0.0128 −0.0154 0.0000 | 0.52 | 3.294 | 8 |
| 10 | Br 17 | 0.0128 0.0000 −0.0154 | 1.25 | 3.560 | 8 |
| 11 | Ba 33 | −0.0128 −0.0154 0.0000 | 0.78 | 3.580 | 8 |
| 12 | Ba 33 | 0.0128 0.0000 −0.0154 | 0.41 | 2.882 | 9 |

## The run that the report quotes

```
DAV:   2    -0.978411099745E+03   -0.45153E-01   -0.11556E+00   824   0.444E+00    0.180E+00
DAV:   3    -0.978327652049E+03    0.83448E-01   -0.47288E-01   624   0.114E+00    0.450E-01
DAV:   4    -0.978331923165E+03   -0.42711E-02   -0.67545E-02   656   0.661E-01    0.295E-01
DAV:   5    -0.978332023334E+03   -0.10017E-03   -0.29160E-03   636   0.168E-01    0.142E-01
DAV:   6    -0.978331992566E+03    0.30768E-04   -0.13444E-03   656   0.715E-02    0.229E-02
DAV:   7    -0.978332023247E+03   -0.30680E-04   -0.14109E-04   624   0.267E-02    0.104E-02
DAV:   8    -0.978332024257E+03   -0.10099E-05   -0.13470E-05   640   0.110E-02
   1 F= -.97833202E+03 E0= -.97833202E+03  d E =-.244154E-14
```

```
  FREE ENERGIE OF THE ION-ELECTRON SYSTEM (eV)
  ---------------------------------------------------
  free  energy   TOTEN  =      -978.33202426 eV

  energy  without entropy=     -978.33202426  energy(sigma->0) =     -978.33202426
 POSITION                                       TOTAL-FORCE (eV/Angst)
 -----------------------------------------------------------------------------------
      0.23911     16.04317      1.69002        -0.005961     -0.006691      0.003386
      0.23911     11.10681      1.69002        -0.000658     -0.000823      0.002914
      0.23911      6.17045      1.69002        -0.000658      0.000823      0.002914
     -8.00360     11.10681      1.69002        -0.005961      0.006691      0.003386
     -0.23911      8.63863      8.23592         0.000829      0.000000     -0.004108
     -8.48183     13.57499      8.23592         0.000359      0.000169     -0.002926
     -8.48183      8.63863      8.23592        -0.000706      0.000000     -0.002479
     -8.48183      3.70227      8.23592         0.000359     -0.000169     -0.002926
     -3.88224      6.17045      3.27295         0.002118     -0.002671     -0.001874
      4.36047     11.10681      3.27295        -0.000508     -0.000182     -0.002800
     -3.88224     16.04317      3.27295        -0.000508      0.000182     -0.002800
     -3.88224     11.10681      3.27295         0.002118      0.002671     -0.001874
     -4.36047      8.63863      6.65299         0.001399      0.000000      0.004535
     -4.36047      3.70227      6.65299         0.000232     -0.000661      0.003633
    -12.60319      8.63863      6.65299        -0.001342     -0.000000      0.008276
     -4.36047     13.57499      6.65299         0.000232      0.000661      0.003633
     -5.31801      8.63863      0.69986         0.028026      0.000000     -0.036753
      2.93748     13.57499      0.68447        -0.010945      0.000334      0.025033
      2.93748      8.63863      0.68447        -0.011203      0.000000      0.025907
     -5.30523     13.57499      0.68447        -0.010945     -0.000334      0.025033
     -2.93748      6.17045      9.24146         0.010803     -0.000213     -0.025769
    -11.18020     11.10681      9.24146         0.004589     -0.007745     -0.022551
    -11.18020      6.17045      9.24146         0.004589      0.007745     -0.022551
     -2.93748     11.10681      9.24146         0.010803      0.000213     -0.025769
     -1.18388      8.63863      4.27849        -0.010404      0.000000     -0.026662
     -1.18388      3.70227      4.27849        -0.010871      0.000095     -0.025177
     -9.42659      8.63863      4.27849        -0.012837      0.000000     -0.024679
     -1.18388     13.57499      4.27849        -0.010871     -0.000095     -0.025177
     -7.05884      6.17045      5.64744         0.010120     -0.001763      0.027069
      1.18388     11.10681      5.64744         0.011183     -0.000279      0.026218
     -7.05884     16.04317      5.64744         0.011183      0.000279      0.026218
     -7.05884     11.10681      5.64744         0.010120      0.001763      0.027069
     -6.19353      6.17045      8.73740         0.004420      0.000287     -0.008310
    -14.43625     11.10681      8.73740         0.004016     -0.005638     -0.000838
     -6.19353     16.04317      8.73740         0.004016      0.005638     -0.000838
     -6.19353     11.10681      8.73740         0.004420     -0.000287     -0.008310
     -2.04918      8.63863      1.18853        -0.015886      0.000000      0.008928
     -2.04918      3.70227      1.18853        -0.003094     -0.001749      0.009048
      6.19353      8.63863      1.18853        -0.001904      0.000000      0.008161
     -2.04918     13.57499      1.18853        -0.003094      0.001749      0.009048
     -2.07218      6.17045      6.15150         0.002858      0.000153      0.006922
    -10.31489     11.10681      6.15150         0.005608      0.000436      0.005135
     -2.07218     16.04317      6.15150         0.005608     -0.000436      0.005135
     -2.07218     11.10681      6.15150         0.002858     -0.000153      0.006922
     -6.17054      8.63863      3.77444        -0.012404     -0.000000      0.024231
     -6.17054      3.70227      3.77444        -0.004029      0.001662     -0.007639
      2.07218      8.63863      3.77444        -0.004046     -0.000000     -0.008307
     -6.17054     13.57499      3.77444        -0.004029     -0.001662     -0.007639
 -----------------------------------------------------------------------------------
    total drift:                               -0.000107      0.000000      0.000190
```

## Frequencies at the wave vectors that the supercell holds, in THz

(−0.250, 0.500, 0.500): 1.08 1.08 1.27 1.27 1.40 1.40 1.44 1.44 1.92 1.92 2.06 2.06 2.28 2.28 2.41 2.41 2.57 2.57 2.63 2.63 2.81 2.81 2.87 2.87 3.22 3.22 3.46 3.46 3.70 3.70 3.98 3.98 4.10 4.10 4.25 4.25

(0.500, 0.000, 0.000): 1.24 1.24 1.50 1.50 1.59 1.59 1.63 1.63 1.96 1.96 2.02 2.02 2.18 2.18 2.42 2.42 2.47 2.47 2.68 2.68 2.76 2.76 2.98 2.98 3.16 3.16 3.31 3.31 3.85 3.85 3.93 3.93 3.98 3.98 4.05 4.05

Further known sources of error: the phonons' missing dipole–dipole term.
